# Phonons of S24 in DFT: HgXe2F6

Calculated with VASP (r²SCAN+rVV10) and phonopy.

## The displacements

| Run | Atom | Displacement (Å) | Energy above the undisplaced cell (meV) | Restoring force over displacement (eV/Å²) | Electronic steps |
| --- | --- | --- | --- | --- | --- |
| 1 | F 1 | −0.0149 0.0064 −0.0117 | 4.19 | 3.933 | 12 |
| 2 | F 1 | 0.0149 −0.0064 −0.0117 | 4.46 | 3.440 | 12 |
| 3 | F 1 | 0.0000 −0.0200 0.0000 | 7.28 | 14.533 | 12 |
| 4 | F 5 | −0.0149 0.0064 −0.0117 | 4.44 | 3.207 | 12 |
| 5 | F 5 | 0.0149 −0.0064 −0.0117 | 4.05 | 3.434 | 12 |
| 6 | F 5 | 0.0000 −0.0200 0.0000 | 5.96 | 15.926 | 12 |
| 7 | F 17 | −0.0149 0.0064 −0.0117 | 5.13 | 7.439 | 12 |
| 8 | F 17 | 0.0149 −0.0064 −0.0117 | 4.00 | 2.012 | 12 |
| 9 | F 17 | 0.0000 −0.0200 0.0000 | 5.18 | 7.976 | 12 |
| 10 | Xe 49 | −0.0149 0.0064 −0.0117 | 5.17 | 8.105 | 12 |
| 11 | Xe 49 | 0.0149 −0.0064 −0.0117 | 5.15 | 7.361 | 12 |
| 12 | Xe 49 | 0.0000 −0.0200 0.0000 | 9.51 | 28.840 | 12 |
| 13 | Hg 65 | −0.0149 0.0064 −0.0117 | 4.55 | 4.715 | 12 |
| 14 | Hg 65 | 0.0149 −0.0064 −0.0117 | 6.70 | 15.504 | 12 |
| 15 | Hg 65 | 0.0000 −0.0200 0.0000 | 7.59 | 19.906 | 12 |
| 16 | F 1 | 0.0149 −0.0064 0.0117 | 4.59 | 3.955 | 12 |
| 17 | F 1 | −0.0149 0.0064 0.0117 | 4.09 | 3.237 | 12 |
| 18 | F 1 | 0.0000 0.0200 0.0000 | 6.00 | 15.885 | 12 |
| 19 | F 5 | 0.0149 −0.0064 0.0117 | 4.02 | 3.109 | 12 |
| 20 | F 5 | −0.0149 0.0064 0.0117 | 4.53 | 3.440 | 12 |
| 21 | F 5 | 0.0000 0.0200 0.0000 | 7.32 | 14.481 | 12 |
| 22 | F 17 | 0.0149 −0.0064 0.0117 | 4.99 | 7.181 | 12 |
| 23 | F 17 | −0.0149 0.0064 0.0117 | 4.01 | 2.038 | 12 |
| 24 | F 17 | 0.0000 0.0200 0.0000 | 5.27 | 8.300 | 12 |
| 25 | Xe 49 | 0.0149 −0.0064 0.0117 | 5.27 | 8.080 | 12 |
| 26 | Xe 49 | −0.0149 0.0064 0.0117 | 5.01 | 7.409 | 12 |
| 27 | Xe 49 | 0.0000 0.0200 0.0000 | 9.22 | 28.835 | 12 |
| 28 | Hg 65 | 0.0149 −0.0064 0.0117 | 4.55 | 4.714 | 12 |
| 29 | Hg 65 | −0.0149 0.0064 0.0117 | 6.70 | 15.501 | 12 |
| 30 | Hg 65 | 0.0000 0.0200 0.0000 | 7.59 | 19.909 | 12 |

## The run that the report quotes

```
DAV:   6    -0.966801515049E+03    0.51882E-03   -0.52671E-03  1176   0.324E-01    0.115E-01
DAV:   7    -0.966801635010E+03   -0.11996E-03   -0.48889E-04  1096   0.653E-02    0.651E-02
DAV:   8    -0.966801624946E+03    0.10063E-04   -0.73575E-05  1136   0.508E-02    0.364E-02
DAV:   9    -0.966801631884E+03   -0.69378E-05   -0.14158E-05   952   0.197E-02    0.194E-02
DAV:  10    -0.966801638186E+03   -0.63023E-05   -0.21299E-05   936   0.216E-02    0.364E-03
DAV:  11    -0.966801634801E+03    0.33859E-05   -0.32307E-06   536   0.640E-03    0.233E-03
DAV:  12    -0.966801634161E+03    0.63964E-06   -0.46840E-07   464   0.375E-03
   1 F= -.96680163E+03 E0= -.96680163E+03  d E =-.555218-113
```

```
  FREE ENERGIE OF THE ION-ELECTRON SYSTEM (eV)
  ---------------------------------------------------
  free  energy   TOTEN  =      -966.80163416 eV

  energy  without entropy=     -966.80163416  energy(sigma->0) =     -966.80163416
 POSITION                                       TOTAL-FORCE (eV/Angst)
 -----------------------------------------------------------------------------------
      2.45335     -2.01857     -9.18657        -0.002213      0.035453      0.000087
      2.45335     -2.01857     -3.00380         0.000754      0.032213     -0.000190
      2.45335     -8.75019     -9.18657         0.004825      0.043958     -0.000375
      2.45335     -8.75019     -3.00380         0.004024      0.040297     -0.000236
     -5.37865      2.01857     -6.09518        -0.003887     -0.042852     -0.002745
      2.45335     -1.34724     -6.09518        -0.003041     -0.043262     -0.000084
     -5.37865     -4.71304     -6.09518        -0.000820     -0.034683     -0.000257
      2.45335     -8.07885     -6.09518        -0.000771     -0.034681     -0.001702
     -2.45335     -2.01857     -3.00380        -0.007068     -0.235963      0.007857
     -2.45335     -2.01857     -9.18657         0.001616      0.035167     -0.001200
     -2.45335     -8.75019     -3.00380         0.001869      0.054597     -0.001649
     -2.45335     -8.75019     -9.18657         0.002025      0.041729     -0.001618
     -2.45335     -1.34724     -6.09518        -0.005070     -0.036014      0.000857
      5.37865     -4.71304     -6.09518        -0.004696     -0.035262     -0.005689
     -2.45335     -8.07885     -6.09518        -0.003608     -0.029671     -0.003525
      5.37865    -11.44466     -6.09518        -0.003712     -0.030174     -0.000201
      0.00000     -4.78640     -7.84923         0.001393     -0.001577      0.002325
      0.00000     -4.78640     -1.66646        -0.000619      0.004015     -0.001227
      0.00000    -11.51802     -7.84923         0.001271     -0.000457      0.000891
      0.00000    -11.51802     -1.66646         0.009049     -0.004413      0.008545
     -0.00000     -5.31102    -10.94061        -0.000767      0.002308      0.002977
      0.00000     -5.31102     -4.75784        -0.001636      0.005449      0.004569
     -0.00000    -12.04264    -10.94061        -0.001632      0.000609      0.002399
      0.00000    -12.04264     -4.75784         0.002724     -0.007103     -0.003757
     -0.00000     -1.42059     -7.60770        -0.000434     -0.003555     -0.001117
      0.00000     -1.42059     -1.42493        -0.003134     -0.010836     -0.009116
     -0.00000     -8.15221     -7.60770         0.002829      0.000378     -0.003318
      0.00000     -8.15221     -1.42493         0.002141      0.003039      0.000193
      0.00000     -1.94521    -10.69909        -0.002901     -0.000195     -0.003464
      0.00000     -1.94521     -4.51632        -0.009344     -0.002827      0.004830
      0.00000     -8.67683    -10.69909         0.000236      0.003086     -0.001566
      0.00000     -8.67683     -4.51632         0.000896      0.007324     -0.005839
      2.45335     -5.38438     -6.27036         0.005038      0.032042      0.000981
     -5.37865     -2.01857     -6.27036         0.004721      0.032231      0.002530
      2.45335    -12.11600     -6.27036         0.004302      0.038619      0.002241
     -5.37865     -8.75019     -6.27036         0.003775      0.038029      0.001906
      2.45335     -4.71304     -9.36175         0.002324     -0.037631      0.001506
      2.45335     -4.71304     -3.17898        -0.003007     -0.035587      0.001236
      2.45335    -11.44466     -9.36175        -0.003773     -0.033024      0.001158
      2.45335    -11.44466     -3.17898        -0.000515     -0.041953      0.001283
      5.37865     -8.75019     -6.27036         0.001843      0.044366     -0.000360
     -2.45335     -5.38438     -6.27036         0.001897      0.043910      0.002861
      5.37865    -15.48180     -6.27036         0.002187      0.038149      0.003938
     -2.45335    -12.11600     -6.27036         0.001870      0.038852     -0.002564
     -2.45335     -4.71304     -3.17898        -0.002327     -0.020371     -0.000169
     -2.45335     -4.71304     -9.36175        -0.002229     -0.033422     -0.000130
     -2.45335    -11.44466     -3.17898         0.005792     -0.282801      0.008012
     -2.45335    -11.44466     -9.36175        -0.002664     -0.039748      0.000255
     -2.40672     -0.02000     -3.09139         0.000105      0.584321     -0.018239
     -2.40672      0.00000     -9.27416         0.000103      0.014960      0.000707
     -2.40672     -6.73161     -3.09139        -0.001139     -0.019530      0.001404
     -2.40672     -6.73161     -9.27416        -0.001658      0.001114      0.000740
      5.42529     -6.73161     -6.18277        -0.000567     -0.003993      0.009751
     -2.40672     -3.36580     -6.18277        -0.000876     -0.003981     -0.010461
      5.42529    -13.46323     -6.18277        -0.000646     -0.003976     -0.010458
     -2.40672    -10.09742     -6.18277        -0.000912     -0.003984      0.009734
      2.40672     -6.73162     -9.27416        -0.011187     -0.023641     -0.000531
      2.40672     -6.73162     -3.09139         0.000068     -0.013986     -0.000481
      2.40672    -13.46324     -9.27416         0.012780     -0.019306     -0.000595
      2.40672    -13.46324     -3.09139         0.001463      0.000906     -0.000804
      2.40672     -3.36581     -6.18277         0.002252      0.002563     -0.000203
     -5.42529     -0.00000     -6.18277         0.002518      0.002540      0.001499
      2.40672    -10.09743     -6.18277        -0.000885     -0.015014      0.001133
     -5.42529     -6.73162     -6.18277        -0.000870     -0.015002     -0.000618
      0.00000     -6.73162     -6.18277        -0.001293     -0.005957      0.000697
      0.00000     -6.73162      0.00000        -0.001002     -0.006338     -0.001748
      0.00000      0.00000     -6.18277         0.001098      0.012876      0.001333
      0.00000      0.00000      0.00000         0.001106      0.013272      0.003627
     -0.00000     -3.36581     -9.27416         0.001069      0.004008     -0.000039
      0.00000     -3.36581     -3.09139         0.022240     -0.017266      0.000658
     -0.00000    -10.09742     -9.27416        -0.001122     -0.003474      0.000687
      0.00000    -10.09742     -3.09139        -0.022180     -0.018870      0.000865
 -----------------------------------------------------------------------------------
    total drift:                               -0.000099     -0.000029     -0.000045
```

## Frequencies at the wave vectors that the supercell holds, in THz

(0.500, 0.000, 0.500): 1.12 1.12 1.34 1.34 1.54 1.54 1.73 1.73 1.86 1.86 1.97 1.97 2.14 2.14 2.16 2.16 2.46 2.46 2.55 2.55 2.85 2.85 3.20 3.20 3.23 3.23 3.95 3.95 4.58 4.58 4.87 4.87 5.31 5.31 6.53 6.53 6.98 6.98 6.99 6.99 7.52 7.52 13.08 13.08 14.00 14.00 14.44 14.44 14.95 14.95 15.13 15.13 16.16 16.16

(0.500, 0.500, 0.500): 1.16 1.16 1.28 1.28 1.54 1.54 1.61 1.61 1.64 1.64 1.76 1.76 2.53 2.53 2.61 2.61 2.62 2.62 2.73 2.73 2.98 2.98 3.24 3.24 3.54 3.54 4.16 4.16 4.55 4.55 4.86 4.86 5.46 5.46 6.48 6.48 6.64 6.64 7.06 7.06 7.12 7.12 13.46 13.46 14.60 14.60 14.61 14.61 15.21 15.21 15.70 15.70 15.75 15.75

(0.000, 0.500, 0.000): 1.19 1.19 1.35 1.35 1.59 1.59 1.70 1.70 1.86 1.86 2.20 2.20 2.25 2.25 2.43 2.43 2.49 2.49 2.66 2.66 2.97 2.97 3.09 3.09 3.54 3.54 4.21 4.21 4.31 4.31 4.83 4.83 5.52 5.52 6.46 6.46 6.63 6.63 7.06 7.06 7.16 7.16 13.04 13.04 14.57 14.57 14.59 14.59 15.17 15.17 15.64 15.64 16.82 16.82

Further known sources of error: the phonons' missing dipole–dipole term.
